# A search for the first reaction for S52: Sc2Ti3Si3H30

Its self-consistent runs, the preliminary ones and those for corrections included. Energies and band edges depend on the cutoff and k-points, and different programs and functionals share no zero
| Program | Functional | Cutoff (eV) | Cell | Å³/atom | k-points | Energy (eV) | Pressure (GPa) | Largest force (eV/Å) |
| --- | --- | --- | --- | --- | --- | --- | --- | --- |
| VASP | r2scan+rvv10 (spin) | 500 | H2 | 11.780 | 30 | −6.81535 |  | 0.0908 |
| VASP | r2scan+rvv10 | 600 | H2 | 12.342 | 18 | −6.82594 | −0.005 | 0.0026 |
| VASP | r2scan+rvv10 | 600 | H2 | 92.853 | 18 | −6.81724 | 0.263 | 0.1970 |
| VASP | r2scan+rvv10 | 600 | H2 | 9.977 | 6 | −6.82717 | 0.030 | 0.0176 |
| VASP | r2scan+rvv10 | 600 | H2 | 13.197 | 22 | −6.82567 | −0.000 | 0.0004 |
| VASP | r2scan+rvv10 | 600 | H2 | 12.290 | 18 | −6.82590 | 0.002 | 0.0013 |
| VASP | r2scan+rvv10 | 600 | H2 | 12.290 | 75 | −6.82583 | −0.182 | 0.0013 |
| VASP | r2scan+rvv10 (spin) | 500 | Sc6H18 | 7.452 | 7 | −157.78281 |  | 0.0517 |
| VASP | r2scan+rvv10 | 600 | Sc6H18 | 7.340 | 7 | −157.91854 | −0.008 | 0.0097 |
| VASP | r2scan+rvv10 | 600 | Sc6H18 | 7.340 | 24 | −157.90860 | −0.092 | 0.0349 |
| VASP | r2scan+rvv10 | 600 | Sc6H18 | 7.340 | 42 | −157.91564 | −0.067 | 0.0222 |
| VASP | r2scan+rvv10 (spin) | 500 | Si4H16 | 13.736 | 10 | −89.34451 |  | 0.0574 |
| VASP | r2scan+rvv10 | 600 | Si4H16 | 12.224 | 6 | −89.45381 | 0.112 | 0.0250 |
| VASP | r2scan+rvv10 | 600 | Si4H16 | 12.224 | 30 | −89.45343 | −0.008 | 0.0248 |
| VASP | r2scan+rvv10 (spin) | 500 | Ti1H2 | 7.190 | 30 | −23.39856 |  | 0.0000 |
| VASP | r2scan+rvv10 | 600 | Ti1H2 | 7.049 | 40 | −23.42828 | −0.040 | 0.0000 |
| VASP | r2scan+rvv10 (spin) | 500 | Ti1H2 | 7.049 | 102 | −23.41273 |  | 0.0000 |
| VASP | r2scan+rvv10 | 500 | Ti1H2 | 7.049 | 102 | −23.41273 |  | 0.0000 |
| VASP | r2scan+rvv10 | 600 | Ti1H2 | 7.049 | 405 | −23.43035 | 0.011 | 0.0000 |
| VASP | r2scan+rvv10 (spin) | 500 | Zn4O8 | 9.665 | 8 | −91.44643 |  | 0.0824 |
| VASP | r2scan+rvv10 | 600 | Zn4O8 | 9.568 | 6 | −91.43983 | 0.097 | 0.0053 |
| VASP | r2scan+rvv10 | 600 | Zn4O8 | 9.568 | 22 | −91.43944 | 0.232 | 0.0064 |
| VASP | r2scan+rvv10 (spin) | 500 | Zn2O2 | 11.788 | 21 | −35.15906 |  | 0.0176 |
| VASP | r2scan+rvv10 | 600 | Zn2O2 | 11.757 | 10 | −35.15202 | −0.087 | 0.0009 |
| VASP | r2scan+rvv10 | 600 | Zn2O2 | 11.757 | 48 | −35.15797 | −0.015 | 0.0007 |
| VASP | r2scan+rvv10 (spin) | 500 | Zn1O1 | 11.784 | 16 | −17.56121 |  | 0.0000 |
| VASP | r2scan+rvv10 | 600 | Zn1O1 | 11.739 | 10 | −17.55696 | −0.079 | 0.0000 |
| VASP | r2scan+rvv10 | 600 | Zn1O1 | 11.739 | 35 | −17.56191 | −0.013 | 0.0000 |
| VASP | r2scan+rvv10 (spin) | 500 | Zn4O4 | 12.324 | 12 | −70.00801 |  | 0.0196 |
| VASP | r2scan+rvv10 | 600 | Zn4O4 | 12.273 | 9 | −70.00245 | −0.028 | 0.0012 |
| VASP | r2scan+rvv10 | 600 | Zn4O4 | 12.273 | 33 | −70.00913 | −0.018 | 0.0010 |
| VASP | r2scan+rvv10 (spin) | 500 | Sc16O24 | 11.878 | 4 | −512.31870 |  | 0.0277 |
| VASP | r2scan+rvv10 | 600 | Sc16O24 | 11.799 | 3 | −512.43558 | 0.030 | 0.0024 |
| VASP | r2scan+rvv10 | 600 | Sc16O24 | 11.799 | 8 | −512.43739 | 0.024 | 0.0014 |
